# Phonons of F1-1 in DFT: CsAlSnAs2

Calculated with VASP (r²SCAN+rVV10) and phonopy.

## The displacements

| Run | Atom | Displacement (Å) | Energy above the undisplaced cell (meV) | Restoring force over displacement (eV/Å²) | Electronic steps |
| --- | --- | --- | --- | --- | --- |
| 1 | Al 1 | 0.0000 −0.0200 0.0000 | 1.72 | 8.848 | 11 |
| 2 | Al 1 | −0.0196 0.0041 −0.0000 | 1.88 | 9.684 | 11 |
| 3 | Al 1 | −0.0044 0.0025 −0.0194 | 1.81 | 8.895 | 12 |
| 4 | Al 3 | 0.0000 −0.0200 0.0000 | 1.65 | 8.326 | 12 |
| 5 | Al 3 | −0.0196 0.0041 −0.0000 | 1.71 | 8.552 | 40 |
| 6 | Al 3 | −0.0044 0.0025 −0.0194 | 1.55 | 7.583 | 14 |
| 7 | As 9 | 0.0000 −0.0200 0.0000 | 1.42 | 7.390 | 11 |
| 8 | As 9 | −0.0196 0.0041 −0.0000 | 1.40 | 6.957 | 15 |
| 9 | As 9 | −0.0044 0.0025 −0.0194 | 1.52 | 7.608 | 12 |
| 10 | As 11 | 0.0000 −0.0200 0.0000 | 2.11 | 10.538 | 11 |
| 11 | As 11 | −0.0196 0.0041 −0.0000 | 1.30 | 6.422 | 13 |
| 12 | As 11 | −0.0044 0.0025 −0.0194 | 1.61 | 8.190 | 12 |
| 13 | As 13 | 0.0000 −0.0200 0.0000 | 1.50 | 8.806 | 14 |
| 14 | As 13 | −0.0196 0.0041 −0.0000 | 1.66 | 8.405 | 12 |
| 15 | As 13 | −0.0044 0.0025 −0.0194 | 1.22 | 6.231 | 11 |
| 16 | As 15 | 0.0000 −0.0200 0.0000 | 1.54 | 7.498 | 12 |
| 17 | As 15 | −0.0196 0.0041 −0.0000 | 1.23 | 6.314 | 13 |
| 18 | As 15 | −0.0044 0.0025 −0.0194 | 1.55 | 7.740 | 14 |
| 19 | Sn 25 | 0.0000 −0.0200 0.0000 | 1.34 | 7.552 | 15 |
| 20 | Sn 25 | −0.0196 0.0041 −0.0000 | 2.22 | 11.082 | 13 |
| 21 | Sn 25 | −0.0044 0.0025 −0.0194 | 1.98 | 9.691 | 11 |
| 22 | Sn 29 | 0.0000 −0.0200 0.0000 | 1.69 | 7.618 | 14 |
| 23 | Sn 29 | −0.0196 0.0041 −0.0000 | 1.82 | 9.050 | 15 |
| 24 | Sn 29 | −0.0044 0.0025 −0.0194 | 1.79 | 9.084 | 13 |
| 25 | Cs 33 | 0.0000 −0.0200 0.0000 | 0.47 | 2.339 | 14 |
| 26 | Cs 33 | −0.0196 0.0041 −0.0000 | 0.72 | 3.600 | 12 |
| 27 | Cs 33 | −0.0044 0.0025 −0.0194 | 0.46 | 2.274 | 12 |
| 28 | Cs 35 | 0.0000 −0.0200 0.0000 | 0.52 | 1.624 | 12 |
| 29 | Cs 35 | −0.0196 0.0041 −0.0000 | 0.12 | 0.837 | 13 |
| 30 | Cs 35 | −0.0044 0.0025 −0.0194 | 0.39 | 2.106 | 15 |
| 31 | Cs 39 | 0.0000 −0.0200 0.0000 | 0.24 | 1.268 | 12 |
| 32 | Cs 39 | −0.0196 0.0041 −0.0000 | 0.26 | 1.347 | 15 |
| 33 | Cs 39 | −0.0044 0.0025 −0.0194 | 0.24 | 1.202 | 13 |
| 34 | Al 1 | 0.0000 0.0200 0.0000 | 1.80 | 8.853 | 11 |
| 35 | Al 1 | 0.0196 −0.0041 0.0000 | 1.92 | 9.407 | 14 |
| 36 | Al 1 | 0.0044 −0.0025 0.0194 | 1.84 | 9.391 | 14 |
| 37 | Al 3 | 0.0000 0.0200 0.0000 | 1.67 | 8.330 | 13 |
| 38 | Al 3 | 0.0196 −0.0041 0.0000 | 1.79 | 8.954 | 40 |
| 39 | Al 3 | 0.0044 −0.0025 0.0194 | 1.48 | 7.598 | 15 |
| 40 | As 9 | 0.0000 0.0200 0.0000 | 1.54 | 7.421 | 14 |
| 41 | As 9 | 0.0196 −0.0041 0.0000 | 1.36 | 6.995 | 12 |
| 42 | As 9 | 0.0044 −0.0025 0.0194 | 1.54 | 7.777 | 14 |
| 43 | As 11 | 0.0000 0.0200 0.0000 | 2.10 | 10.504 | 12 |
| 44 | As 11 | 0.0196 −0.0041 0.0000 | 1.29 | 6.524 | 11 |
| 45 | As 11 | 0.0044 −0.0025 0.0194 | 1.58 | 7.748 | 16 |
| 46 | As 13 | 0.0000 0.0200 0.0000 | 2.00 | 8.817 | 12 |
| 47 | As 13 | 0.0196 −0.0041 0.0000 | 1.56 | 7.889 | 12 |
| 48 | As 13 | 0.0044 −0.0025 0.0194 | 1.23 | 6.132 | 14 |
| 49 | As 15 | 0.0000 0.0200 0.0000 | 1.46 | 7.487 | 12 |
| 50 | As 15 | 0.0196 −0.0041 0.0000 | 1.34 | 6.562 | 14 |
| 51 | As 15 | 0.0044 −0.0025 0.0194 | 1.64 | 8.212 | 13 |
| 52 | Sn 25 | 0.0000 0.0200 0.0000 | 1.67 | 7.522 | 13 |
| 53 | Sn 25 | 0.0196 −0.0041 0.0000 | 2.16 | 10.804 | 11 |
| 54 | Sn 25 | 0.0044 −0.0025 0.0194 | 1.97 | 10.115 | 12 |
| 55 | Sn 29 | 0.0000 0.0200 0.0000 | 1.35 | 7.598 | 14 |
| 56 | Sn 29 | 0.0196 −0.0041 0.0000 | 1.79 | 8.913 | 14 |
| 57 | Sn 29 | 0.0044 −0.0025 0.0194 | 1.86 | 9.272 | 11 |
| 58 | Cs 35 | 0.0000 0.0200 0.0000 | 0.13 | 1.640 | 15 |
| 59 | Cs 35 | 0.0196 −0.0041 0.0000 | 0.23 | 0.863 | 10 |
| 60 | Cs 35 | 0.0044 −0.0025 0.0194 | 0.44 | 2.106 | 11 |
| 61 | Cs 33 | 0.0000 0.0200 0.0000 | 0.46 | 2.350 | 14 |
| 62 | Cs 33 | 0.0196 −0.0041 0.0000 | 0.72 | 3.585 | 15 |
| 63 | Cs 33 | 0.0044 −0.0025 0.0194 | 0.46 | 2.265 | 12 |
| 64 | Cs 39 | 0.0000 0.0200 0.0000 | 0.25 | 1.271 | 12 |
| 65 | Cs 39 | 0.0196 −0.0041 0.0000 | 0.26 | 1.359 | 14 |
| 66 | Cs 39 | 0.0044 −0.0025 0.0194 | 0.24 | 1.195 | 12 |

## The run that the report quotes

```
DAV:   7    -0.708477646146E+03    0.66494E-04   -0.90912E-04  3816   0.207E-01    0.548E-02
DAV:   8    -0.708477634989E+03    0.11157E-04   -0.13875E-04  3544   0.966E-02    0.366E-02
DAV:   9    -0.708477613273E+03    0.21717E-04   -0.33563E-05  3328   0.373E-02    0.170E-02
DAV:  10    -0.708477602682E+03    0.10591E-04   -0.72481E-06  2064   0.358E-02    0.138E-02
DAV:  11    -0.708477591349E+03    0.11333E-04   -0.27138E-06  1688   0.213E-02    0.203E-03
DAV:  12    -0.708477594735E+03   -0.33858E-05   -0.13083E-06  1408   0.142E-02    0.207E-03
DAV:  13    -0.708477594759E+03   -0.23836E-07   -0.78656E-07  1376   0.145E-02
   1 F= -.70847759E+03 E0= -.70847759E+03  d E =-.115049E-24
```

```
  FREE ENERGIE OF THE ION-ELECTRON SYSTEM (eV)
  ---------------------------------------------------
  free  energy   TOTEN  =      -708.47759476 eV

  energy  without entropy=     -708.47759476  energy(sigma->0) =     -708.47759476
 POSITION                                       TOTAL-FORCE (eV/Angst)
 -----------------------------------------------------------------------------------
     -7.20059      0.00000    -13.45306         0.000394      0.000233      0.003673
     -7.20059     -4.06580    -13.45306         0.001867     -0.003300      0.005944
     -2.64459     -2.03291     -7.06633        -0.003155      0.000107      0.002311
     -2.64459     -6.09871     -7.06633        -0.002077     -0.000870      0.001362
    -10.52520      2.03291     -8.44059         0.000064      0.000461     -0.001656
    -10.52520     -2.03290     -8.44059         0.000353      0.000312     -0.002288
     -5.96920     -0.00000     -2.05385        -0.110797      0.001178     -0.038383
     -5.96920     -4.06581     -2.05385         0.004220      0.000782     -0.002398
    -10.87217      2.03290    -12.92553        -0.000719     -0.002472     -0.000591
    -10.87217     -2.03291    -12.92553        -0.000276     -0.002566     -0.001092
     -6.03026      2.03291    -14.22644        -0.028418      0.003670     -0.041925
     -6.03026     -2.03290    -14.22644         0.000331     -0.000120      0.000062
     -9.82751      0.00000     -7.17866        -0.000286     -0.012474      0.000301
     -9.82751     -4.06581     -7.17866        -0.001053     -0.012222     -0.000424
     -5.72444     -0.00000     -4.49724        -0.003216      0.002415      0.001702
     -5.72444     -4.06581     -4.49724        -0.005823      0.001674     -0.001984
     -7.13954     -2.03291     -1.28048        -0.000965      0.000735      0.000143
     -7.13954     -6.09871     -1.28048        -0.003248     -0.000294      0.000307
     -7.44536      0.00000    -11.00968         0.000831     -0.002973      0.000711
     -7.44536     -4.06581    -11.00968         0.000418     -0.000076      0.001264
     -3.34228     -0.00000     -8.32825         0.000885      0.012686     -0.000773
     -3.34228     -4.06581     -8.32825         0.000616      0.011954      0.000462
     -2.29762     -2.03290     -2.58139        -0.044857      0.049301      0.028349
     -2.29762     -6.09871     -2.58139        -0.031562     -0.023463      0.018062
     -3.44734      0.00411     -1.24615         0.218973     -0.038261      0.031817
     -3.42777     -4.06581     -1.24611         0.002865     -0.002963     -0.007423
     -9.74202      0.00000    -14.26081        -0.000230      0.006845      0.001478
     -9.74202     -4.06581    -14.26081        -0.000561      0.010055      0.001331
     -3.98455     -2.03290     -4.66527         0.008664      0.002101     -0.000259
     -3.98455     -6.09871     -4.66527         0.005604      0.013847     -0.003077
     -9.18524      2.03290    -10.84164        -0.000436     -0.007869      0.001228
     -9.18524     -2.03291    -10.84164        -0.000529     -0.008513      0.002952
      0.00000     -2.03290      0.00000        -0.004610      0.002437     -0.001757
      0.00000     -6.09871      0.00000        -0.003483     -0.002181     -0.001195
     -9.23718      2.03290     -4.25253        -0.000945      0.009496      0.000990
     -9.23718     -2.03290     -4.25253        -0.001332      0.010413      0.000782
     -3.93262     -2.03290    -11.25438         0.000660     -0.009947     -0.000100
     -3.93262     -6.09871    -11.25438         0.000033     -0.010036     -0.000504
     -6.58490      2.03290     -7.75346         0.000817      0.000162      0.000384
     -6.58490     -2.03290     -7.75346         0.000983     -0.000266      0.000217
 -----------------------------------------------------------------------------------
    total drift:                               -0.000185      0.000566     -0.001394
```

## Frequencies at the wave vectors that the supercell holds, in THz

(0.500, 0.000, 0.000): 0.92 1.00 1.34 1.45 1.46 1.63 1.66 1.71 1.83 1.88 1.91 2.04 2.05 2.18 2.29 2.32 2.36 2.39 2.46 2.58 2.70 2.70 3.02 3.11 3.15 3.17 3.36 3.40 3.79 3.81 3.86 4.03 5.02 5.03 5.28 5.30 5.46 5.46 5.50 5.51 5.66 5.67 5.85 5.85 5.93 5.93 6.20 6.21 8.18 8.19 8.79 8.80 9.82 9.84 9.88 9.90 10.14 10.15 10.72 10.75

Further known sources of error: the phonons' missing dipole–dipole term.
